# The study of a defect in HSE06 for S1: ZrBClO3

Its self-consistent runs, the preliminary ones and those for corrections included. Energies and band edges depend on the cutoff and k-points, and different programs and functionals share no zero. A gap that is reported also takes in k-points off these meshes
| Program | Functional | Cutoff (eV) | Cell | Å³/atom | k-points | Energy (eV) | Band edges on its mesh (eV) | Pressure (GPa) | Largest force (eV/Å) |
| --- | --- | --- | --- | --- | --- | --- | --- | --- | --- |
| Our DFT code | r2scan+rvv10 | 500 | Zr4B4O12Cl4 | 14.894 | 12 | −28589.42952 | 3.8818 8.1575 | 0.048 | 0.1000 |
| Our DFT code | r2scan+rvv10 | 500 | Zr4B4O12Cl4 | 14.870 | 12 | −28589.43051 | 3.9004 8.1820 | 0.001 | 0.0041 |
| Our DFT code | r2scan+rvv10 | 500 | Zr4B4O12Cl4 | 14.870 | 30 | −28589.43048 | 3.9004 8.1887 | 0.001 | 0.0041 |
| Our DFT code | r2scan (the frozen core as stored) | 500 | Zr4B4O12Cl4 | 14.870 | 12 | −28601.87311 | 3.9050 8.2007 | 0.784 | 0.0493 |
| Our DFT code | r2scan (the frozen core as stored) | 500 | Zr4B4O12Cl4 | 14.870 | 30 | −28601.87307 | 3.9050 8.2069 | 0.784 | 0.0493 |
| Our DFT code | r2scan (the frozen core as stored) | 500 | Zr4B4O12Cl4 | 14.870 | 30 | −28601.87307 | 3.9050 8.2069 |  |  |
| Our DFT code | hse06 (the frozen core as stored) | 500 | Zr4B4O12Cl4 | 14.870 | 8 | −28531.77750 | 3.2126 8.5750 |  |  |
| Our DFT code | r2scan (the frozen core as stored) | 500 | Zr4B4O12Cl4 | 14.870 | 16 | −28601.87308 | 3.9050 8.2007 | 0.784 | 0.0493 |
| VASP | r2scan | 420 | Zr4B4O12Cl4 | 14.870 | 16 | −286.31149 |  | −0.588 | 0.0929 |
| VASP | r2scan+rvv10 | 420 | Zr4B4O12Cl4 | 14.870 | 16 | −281.97720 |  | −1.395 | 0.0978 |
| Our DFT code | r2scan | 500 | Zr4B4O12Cl4 | 14.870 | 12 | −28601.85475 | 3.9094 8.2044 | 0.851 | 0.0391 |
| Our DFT code | r2scan | 500 | Zr4B4O12Cl4 | 14.870 | 30 | −28601.85471 | 3.9094 8.2106 | 0.851 | 0.0391 |
| Our DFT code | r2scan | 500 | Zr4B4O12Cl4 | 14.870 | 12 | −28601.85475 | 3.9094 8.2044 |  |  |
| Our DFT code | r2scan | 500 | Zr4B4O12Cl4 | 14.870 | 19 | −28601.85475 | 3.9094 8.2043 |  |  |

Its other runs
| Program | Run | Functional | Cutoff or basis | Atoms | k-mesh | Charge | Energy (eV) | Levels round the gap (eV) |
| --- | --- | --- | --- | --- | --- | --- | --- | --- |
| VASP | supercell | pbesol | 420 eV | 48 | one point |  | −399.40312 | 1.258 1.422 5.373 5.478 |
| VASP | supercell | pbesol | 420 eV | 49 | one point | +1 | −406.32040 | 1.344 1.460 5.123 5.413 |
| VASP | supercell | pbesol | 420 eV | 49 | one point | +1 | −406.31895 | 1.345 1.460 5.119 5.410 |
| VASP | supercell | pbesol | 420 eV | 49 | one point | +1 | −405.99138 | 1.307 1.470 5.368 5.462 |
| VASP | supercell | pbesol | 420 eV | 49 | one point | +1 | −405.90062 | 1.308 1.473 5.371 5.441 |
| VASP | supercell | pbesol | 420 eV | 49 | one point | +1 | −406.12540 | 1.337 1.475 5.150 5.388 |
| VASP | supercell | pbesol | 420 eV | 49 | one point | -1 | −397.82129 | 1.458 2.417 5.343 5.474 |
| VASP | supercell | pbesol | 420 eV | 49 | one point | -1 | −396.67130 | 1.568 2.610 5.354 5.453 |
| VASP | supercell | pbesol | 420 eV | 49 | one point | -1 | −397.80592 | 1.525 2.465 5.386 5.489 |
| VASP | supercell | pbesol | 420 eV | 49 | one point |  | −401.10430 | 1.451 5.253 5.462 5.526; 1.341 1.450 5.490 5.569 |
| VASP | supercell | pbesol | 420 eV | 49 | one point |  | −400.60933 | 1.456 2.638 5.420 5.524; 1.315 1.464 3.646 5.437 |
| VASP | supercell | r2scan+rvv10 | 420 eV | 48 | one point |  | −563.95045 | 0.976 1.135 5.570 5.679 |
| VASP | supercell | r2scan+rvv10 | 420 eV | 49 | one point | +1 | −570.85173 | 1.065 1.177 5.266 5.606 |
| VASP | supercell | r2scan+rvv10 | 420 eV | 49 | one point | -1 | −562.36786 | 1.188 2.139 5.538 5.679 |
| VASP | supercell | r2scan+rvv10 | 420 eV | 49 | one point |  | −565.63818 | 1.169 5.239 5.615 5.715; 1.046 1.168 5.632 5.736 |
